# Searches of neighbouring compositions: BaCaPb4Br2O5

DFT here is VASP in r²SCAN+rVV10. “The potential” is a learned interatomic potential.

BaCaPb5Br2O6, as DFT relaxed it:
P-1; a 7.369, b 10.156, c 10.389, α 66.0, β 85.9, γ 71.3
Ba 2i 0.881 0.357 0.489
Ca 2i 0.248 0.245 0.249
Pb 2i 0.417 0.189 0.643
Pb 2i 0.084 0.310 0.870
Pb 2i 0.601 0.136 0.015
Pb 2i 0.268 0.570 0.911
Pb 2i 0.247 0.924 0.600
Br 2i 0.583 0.521 0.703
Br 2i 0.916 0.992 0.773
O 2i 0.305 0.330 0.013
O 2i 0.050 0.582 0.779
O 2i 0.449 0.923 0.740
O 2i 0.218 0.158 0.487
O 2i 0.373 0.121 0.883
O 2i 0.136 0.362 0.642
Ba has 7 Br/O at 2.57–3.67 Å; Ca has 6 Br/O at 2.28–3.21 Å; Pb has 3 or 4 Br/O at 2.12–3.12 Å.

The relaxation of BaCaPb5Br2O6 on the coarser k-mesh, printed by the script:
step   energy/eV  volume/Å³  force/(eV/Å)  pressure/GPa  cycles
   1  -807.76962    660.159        0.3962         1.237      10
   2  -807.78289     673.42        0.4084           0.6      13
   3  -807.82171     673.83        0.1112         -0.19      12
   4   -807.8232    667.565        0.1139         0.048      12
   5  -807.83451    671.119        0.0078        -0.001      13

VASP's OSZICAR for BaCaPb5Br2O6, on the final 4×3×3 k-mesh:
       N       E                     dE             d eps       ncg     rms          rms(c)
DAV:   1    -0.807892090894E+03   -0.80789E+03   -0.55239E+00  9936   0.163E+01    0.219E+00
DAV:   2    -0.807835032156E+03    0.57059E-01   -0.70424E-01 12096   0.624E+00    0.117E+00
DAV:   3    -0.807838161128E+03   -0.31290E-02   -0.14481E-01 12128   0.207E+00    0.962E-01
DAV:   4    -0.807840914759E+03   -0.27536E-02   -0.36302E-02 12456   0.160E+00    0.503E-01
DAV:   5    -0.807839198398E+03    0.17164E-02   -0.14224E-02 11056   0.568E-01    0.243E-01
DAV:   6    -0.807838329160E+03    0.86924E-03   -0.61614E-03 13312   0.442E-01    0.668E-02
DAV:   7    -0.807838439763E+03   -0.11060E-03   -0.14342E-03 11456   0.154E-01    0.391E-02
DAV:   8    -0.807838431026E+03    0.87364E-05   -0.92643E-05  9696   0.687E-02    0.207E-02
DAV:   9    -0.807838427781E+03    0.32452E-05   -0.44603E-05  8096   0.423E-02
   1 F= -.80783843E+03 E0= -.80783843E+03  d E =-.401588E-33

Ba2CaPb5Br2O7, as DFT relaxed it:
P1; a 7.513, b 7.784, c 8.688, α 70.0, β 72.6, γ 62.8
Ba 0.027 0.046 0.709
Ba 0.376 0.877 0.319
Ca 0.877 0.862 0.306
Pb 0.598 0.547 0.705
Pb 0.110 0.567 0.630
Pb 0.807 0.383 0.334
Pb 0.326 0.380 0.226
Pb 0.564 0.050 0.629
Br 0.087 0.109 0.036
Br 0.785 0.801 0.015
O 0.296 0.718 0.641
O 0.667 0.282 0.613
O 0.118 0.230 0.400
O 0.567 0.122 0.357
O 0.722 0.649 0.441
O 0.211 0.621 0.355
O 0.894 0.882 0.560
Ba has 6 or 7 Br/O at 2.56–3.36 Å; Ca has 6 Br/O at 2.26–3.04 Å; Pb has 3 O at 2.17–2.35 Å.

The relaxation of Ba2CaPb5Br2O7 on the coarser k-mesh, printed by the script:
step   energy/eV  volume/Å³  force/(eV/Å)  pressure/GPa  cycles
   1  -443.02475    415.292        0.4147          1.02      10
   2  -443.01943    423.651        0.4153         0.583      14
   3  -443.05947    418.085        0.0418         0.014      12
   4  -443.05922    418.559        0.0245        -0.043      14
   5  -443.06035    418.339        0.0041             0      12

VASP's OSZICAR for Ba2CaPb5Br2O7, on the final 4×4×3 k-mesh:
       N       E                     dE             d eps       ncg     rms          rms(c)
DAV:   1    -0.443131720197E+03   -0.44313E+03   -0.34426E+00  7440   0.163E+01    0.209E+00
DAV:   2    -0.443059205602E+03    0.72515E-01   -0.45381E-01  9160   0.688E+00    0.926E-01
DAV:   3    -0.443061510717E+03   -0.23051E-02   -0.12083E-01  9080   0.211E+00    0.800E-01
DAV:   4    -0.443063046487E+03   -0.15358E-02   -0.36881E-02  9728   0.202E+00    0.417E-01
DAV:   5    -0.443060698577E+03    0.23479E-02   -0.11926E-02  8376   0.719E-01    0.209E-01
DAV:   6    -0.443060242469E+03    0.45611E-03   -0.46589E-03 10224   0.437E-01    0.567E-02
DAV:   7    -0.443060291179E+03   -0.48709E-04   -0.88993E-04  9296   0.165E-01    0.432E-02
DAV:   8    -0.443060274298E+03    0.16881E-04   -0.76439E-05  8464   0.969E-02    0.214E-02
DAV:   9    -0.443060271691E+03    0.26073E-05   -0.61831E-05  7832   0.474E-02    0.115E-02
DAV:  10    -0.443060269799E+03    0.18915E-05   -0.59184E-06  4200   0.297E-02
   1 F= -.44306027E+03 E0= -.44306027E+03  d E =-.536409E-39

Ba2CaPb8Br4O9, as DFT relaxed it:
P1; a 8.225, b 12.161, c 12.258, α 103.1, β 100.2, γ 100.5
Ba 0.680 0.811 0.680
Ba 0.169 0.227 0.245
Ba 0.171 0.805 0.664
Ba 0.602 0.743 0.202
Ca 0.286 0.484 0.092
Ca 0.757 0.652 0.937
Pb 0.691 0.229 0.277
Pb 0.560 0.952 0.953
Pb 0.178 0.009 0.447
Pb 0.026 0.085 0.745
Pb 0.100 0.773 0.179
Pb 0.424 0.411 0.840
Pb 0.075 0.526 0.368
Pb 0.024 0.301 0.536
Pb 0.002 0.933 0.971
Pb 0.669 0.008 0.457
Pb 0.506 0.092 0.714
Pb 0.761 0.470 0.115
Pb 0.233 0.655 0.924
Pb 0.873 0.362 0.815
Pb 0.515 0.508 0.370
Pb 0.505 0.276 0.527
Br 0.376 0.773 0.438
Br 0.852 0.996 0.209
Br 0.832 0.179 0.979
Br 0.319 0.554 0.612
Br 0.856 0.757 0.448
Br 0.384 0.009 0.210
Br 0.360 0.253 0.000
Br 0.837 0.569 0.697
O 0.199 0.017 0.633
O 0.708 0.445 0.916
O 0.280 0.671 0.115
O 0.721 0.832 0.910
O 0.477 0.576 0.964
O 0.239 0.454 0.264
O 0.748 0.198 0.454
O 0.470 0.924 0.765
O 0.971 0.348 0.371
O 0.459 0.079 0.515
O 0.112 0.470 0.915
O 0.836 0.652 0.124
O 0.996 0.912 0.782
O 0.033 0.761 0.989
O 0.494 0.312 0.353
O 0.204 0.204 0.458
O 0.747 0.025 0.646
O 0.557 0.521 0.199
Ba has 6 to 8 Br/O at 2.53–3.74 Å; Ca has 6 Br/O at 2.24–3.12 Å; Pb has 3 to 5 Br/O at 2.14–3.34 Å.

The relaxation of Ba2CaPb8Br4O9 on the coarser k-mesh, printed by the script:
step    energy/eV  volume/Å³  force/(eV/Å)  pressure/GPa  cycles
   1  -1312.11521    1126.48         0.387          1.18      11
   2  -1312.13223   1149.146        0.3905          0.61      15
   3  -1312.22315   1145.166        0.1466         0.207      13
   4  -1312.23387   1143.126         0.057        -0.016      14
   5  -1312.23569   1143.236        0.0218         0.009      12

VASP's OSZICAR for Ba2CaPb8Br4O9, on the final 3×2×2 k-mesh:
       N       E                     dE             d eps       ncg     rms          rms(c)
DAV:   1    -0.131232120486E+04   -0.13123E+04   -0.90924E+00  6320   0.163E+01    0.260E+00
DAV:   2    -0.131229014763E+04    0.31057E-01   -0.10804E+00  8176   0.553E+00    0.143E+00
DAV:   3    -0.131228026148E+04    0.98862E-02   -0.18065E-01  8240   0.186E+00    0.101E+00
DAV:   4    -0.131228092276E+04   -0.66128E-03   -0.34628E-02  8352   0.134E+00    0.509E-01
DAV:   5    -0.131228026587E+04    0.65689E-03   -0.18804E-02  7576   0.505E-01    0.214E-01
DAV:   6    -0.131227969166E+04    0.57421E-03   -0.46662E-03  8160   0.375E-01    0.854E-02
DAV:   7    -0.131227981964E+04   -0.12799E-03   -0.21829E-03  7760   0.149E-01    0.652E-02
DAV:   8    -0.131227977820E+04    0.41443E-04   -0.18354E-04  6792   0.898E-02    0.337E-02
DAV:   9    -0.131227977042E+04    0.77834E-05   -0.14435E-04  6096   0.525E-02    0.142E-02
DAV:  10    -0.131227976983E+04    0.58769E-06   -0.18284E-05  3576   0.297E-02
   1 F= -.13122798E+04 E0= -.13122798E+04  d E =-.323626E-44

BaCa2Pb5Br2O7, as DFT relaxed it:
P1; a 7.483, b 7.765, c 8.161, α 70.5, β 73.1, γ 61.8
Ba 0.070 0.840 0.467
Ca 0.569 0.850 0.480
Ca 0.431 0.681 0.089
Pb 0.641 0.332 0.439
Pb 0.134 0.337 0.560
Pb 0.331 0.143 0.133
Pb 0.846 0.159 0.050
Pb 0.888 0.652 0.139
Br 0.648 0.918 0.781
Br 0.367 0.611 0.779
O 0.155 0.980 0.125
O 0.549 0.822 0.219
O 0.723 0.062 0.332
O 0.878 0.581 0.430
O 0.765 0.434 0.144
O 0.230 0.096 0.428
O 0.330 0.499 0.360
Ba has 7 Br/O at 2.64–3.38 Å; Ca has 6 Br/O at 2.27–3.12 Å; Pb has 3 O at 2.19–2.33 Å.

The relaxation of BaCa2Pb5Br2O7 on the coarser k-mesh, printed by the script:
step   energy/eV  volume/Å³  force/(eV/Å)  pressure/GPa  cycles
   1  -427.56331    387.479        0.4025         0.959      10
   2  -427.55459    395.276        0.3956         0.458      13
   3  -427.59858    388.795        0.0364         0.005      14
   4  -427.59892    388.708         0.013         0.029      12

VASP's OSZICAR for BaCa2Pb5Br2O7, on the final 4×4×3 k-mesh:
       N       E                     dE             d eps       ncg     rms          rms(c)
DAV:   1    -0.427590891222E+03   -0.42759E+03   -0.33799E+00  7544   0.168E+01    0.155E+00
DAV:   2    -0.427603598839E+03   -0.12708E-01   -0.31751E-01  9304   0.454E+00    0.982E-01
DAV:   3    -0.427599125357E+03    0.44735E-02   -0.27263E-02  9192   0.135E+00    0.698E-01
DAV:   4    -0.427598907105E+03    0.21825E-03   -0.11202E-02  9504   0.888E-01    0.222E-01
DAV:   5    -0.427599118411E+03   -0.21131E-03   -0.15879E-03  9376   0.361E-01    0.622E-02
DAV:   6    -0.427599133567E+03   -0.15156E-04   -0.39772E-04  9576   0.128E-01    0.330E-02
DAV:   7    -0.427599127093E+03    0.64743E-05   -0.63237E-05  8032   0.861E-02    0.187E-02
DAV:   8    -0.427599125320E+03    0.17729E-05   -0.78129E-06  4632   0.288E-02
   1 F= -.42759913E+03 E0= -.42759913E+03  d E =-.234514E-66

PbO, as DFT relaxed it:
P4/nmm (origin choice 1); a 3.985, b 3.985, c 5.025, α 90.0, β 90.0, γ 90.0
Pb 2c 0.500 0.000 0.236
O 2a 0.500 0.500 0.000
Pb has 4 O at 2.32 Å.

The relaxation of PbO on the coarser k-mesh, printed by the script:
step   energy/eV  volume/Å³  force/(eV/Å)  pressure/GPa  cycles
   1  -127.69711     84.921        0.1228        -0.824       8
   2   -127.7068     83.228        0.1306        -0.402      10
   3  -127.71627     79.609        0.0481         0.247      10
   4  -127.71657     79.813        0.0018         0.007      11

VASP's OSZICAR for PbO, on the final 6×6×5 k-mesh:
       N       E                     dE             d eps       ncg     rms          rms(c)
DAV:   1    -0.127782765928E+03   -0.12778E+03   -0.16720E+00  4128   0.115E+01    0.154E+00
DAV:   2    -0.127721828165E+03    0.60938E-01   -0.56727E-01  5248   0.476E+00    0.696E-01
DAV:   3    -0.127719608895E+03    0.22193E-02   -0.31322E-02  4032   0.145E+00    0.335E-01
DAV:   4    -0.127719691558E+03   -0.82663E-04   -0.67646E-03  4784   0.773E-01    0.940E-02
DAV:   5    -0.127719535563E+03    0.15599E-03   -0.10456E-03  4816   0.357E-01    0.335E-02
DAV:   6    -0.127719552171E+03   -0.16608E-04   -0.11076E-04  4112   0.795E-02    0.119E-02
DAV:   7    -0.127719550928E+03    0.12432E-05   -0.59169E-06  4224   0.252E-02    0.138E-03
DAV:   8    -0.127719551572E+03   -0.64420E-06   -0.41376E-07  2656   0.421E-03
   1 F= -.12771955E+03 E0= -.12771955E+03  d E =-.124709E-24

The lowest states of the two searches for Ba2Ca2Pb7Br4O9, in the potential:
group  atoms  Å³/atom  meV/atom
P1        48    23.38       0.0
P1        48    23.36       1.3
P1        48    23.36       2.4
P1        48    23.25       3.8
P1        48    25.30       6.1
P1        24    23.64       6.9
P1        48    24.67       8.5
P21       48    24.53       8.8
P1        24    24.52       9.6
P1        48    24.34      11.7
P1        24    24.68      15.2
P1        48    24.49      16.0

The lowest of them:
P1; a 6.332, b 9.658, c 18.784, α 89.2, β 80.7, γ 81.9
Ba 0.946 0.087 0.292
Ba 0.525 0.998 0.161
Ba 0.537 0.755 0.396
Ba 0.403 0.577 0.786
Ca 0.044 0.585 0.483
Ca 0.043 0.086 0.074
Ca 0.520 0.135 0.973
Ca 0.527 0.585 0.577
Pb 0.585 0.362 0.094
Pb 0.767 0.344 0.449
Pb 0.338 0.395 0.314
Pb 0.040 0.380 0.161
Pb 0.131 0.764 0.130
Pb 0.723 0.745 0.012
Pb 0.066 0.836 0.598
Pb 0.298 0.860 0.933
Pb 0.972 0.479 0.659
Pb 0.810 0.895 0.814
Pb 0.498 0.893 0.678
Pb 0.657 0.241 0.629
Pb 0.249 0.218 0.509
Pb 0.019 0.260 0.905
Br 0.096 0.699 0.332
Br 0.640 0.678 0.215
Br 0.434 0.066 0.332
Br 0.804 0.972 0.467
Br 0.609 0.207 0.821
Br 0.161 0.144 0.702
Br 0.881 0.579 0.834
Br 0.285 0.462 0.961
O 0.179 0.375 0.424
O 0.342 0.210 0.094
O 0.385 0.863 0.048
O 0.793 0.235 0.006
O 0.877 0.888 0.068
O 0.716 0.562 0.460
O 0.095 0.315 0.267
O 0.800 0.226 0.163
O 0.118 0.962 0.181
O 0.649 0.907 0.926
O 0.858 0.665 0.599
O 0.931 0.348 0.555
O 0.284 0.717 0.513
O 0.467 0.353 0.548
O 0.202 0.080 0.952
O 0.516 0.833 0.789
O 0.304 0.726 0.671
O 0.632 0.449 0.678
Ba has 5 to 7 Br/O at 2.43–3.47 Å; Ca has 5 or 6 Br/O at 2.23–3.01 Å; Pb has 3 or 4 Br/O at 2.09–3.17 Å.

The lowest states of the two searches for BaCaPb5Br2O6, in the potential:
group  atoms  Å³/atom  meV/atom
P-1       30    22.00       0.0
P-1       30    22.03       1.7
P-1       30    22.03       2.5
Cm        15    22.00       5.1
P1        15    22.33       7.3
P1        15    22.33       7.3
P1        30    22.58       9.0
P1        30    22.58       9.0
P1        30    24.46       9.1
P1        45    22.63       9.5
P-1       30    24.89       9.5
P-1       30    22.54       9.8

The lowest of them:
P-1; a 7.352, b 10.077, c 10.309, α 66.3, β 86.2, γ 71.2
Ba 2i 0.877 0.357 0.491
Ca 2i 0.248 0.245 0.249
Pb 2i 0.415 0.188 0.644
Pb 2i 0.085 0.311 0.870
Pb 2i 0.602 0.136 0.014
Pb 2i 0.268 0.571 0.911
Pb 2i 0.246 0.924 0.601
Br 2i 0.583 0.521 0.702
Br 2i 0.916 0.993 0.773
O 2i 0.307 0.331 0.012
O 2i 0.052 0.583 0.779
O 2i 0.446 0.923 0.741
O 2i 0.217 0.157 0.489
O 2i 0.372 0.121 0.884
O 2i 0.137 0.361 0.644
Ba has 7 Br/O at 2.58–3.63 Å; Ca has 6 Br/O at 2.28–3.20 Å; Pb has 3 or 4 Br/O at 2.11–3.12 Å.

The lowest states of the two searches for BaCa2Pb8Br4O9, in the potential:
group  atoms  Å³/atom  meV/atom
P1        24    24.10       0.0
P1        24    24.09       0.0
P1        48    21.75       1.5
P1        48    24.36       2.2
P1        24    23.83       2.9
P1        24    24.64       3.5
P1        48    22.28       4.0
P1        48    22.18       4.6
P1        24    23.91       5.7
P1        48    21.93       6.0
P1        48    22.18       7.2
P1        48    21.88       7.3

The lowest of them:
P1; a 7.903, b 9.145, c 9.392, α 72.0, β 71.1, γ 67.1
Ba 0.992 0.911 0.664
Ca 0.558 0.858 0.371
Ca 0.151 0.110 0.154
Pb 0.433 0.132 0.705
Pb 0.567 0.172 0.000
Pb 0.244 0.591 0.420
Pb 0.006 0.406 0.868
Pb 0.746 0.432 0.346
Pb 0.094 0.573 0.105
Pb 0.409 0.542 0.731
Pb 0.611 0.741 0.044
Br 0.107 0.938 0.960
Br 0.209 0.174 0.419
Br 0.749 0.704 0.627
Br 0.796 0.060 0.349
O 0.956 0.381 0.124
O 0.792 0.685 0.213
O 0.339 0.731 0.525
O 0.377 0.397 0.597
O 0.291 0.243 0.921
O 0.680 0.085 0.792
O 0.085 0.619 0.853
O 0.462 0.959 0.145
O 0.503 0.563 0.240
Ba has 7 Br/O at 2.50–3.44 Å; Ca has 6 Br/O at 2.28–3.15 Å; Pb has 3 or 4 Br/O at 2.13–3.30 Å.

The lowest states of the two searches for Ba2CaPb8Br4O9, in the potential:
group  atoms  Å³/atom  meV/atom
P1        48    23.47       0.0
P1        48    23.65       3.1
P1        48    23.78       4.9
P1        48    23.31       5.4
P1        48    23.46       5.6
P1        48    23.43       5.7
P1        48    23.66       6.6
P1        48    23.63       6.8
P1        48    23.47      12.1
P1        48    23.52      12.5
P1        48    23.72      13.2
P1        48    23.63      13.3

The lowest of them:
P1; a 8.193, b 12.096, c 12.181, α 103.1, β 99.9, γ 100.6
Ba 0.677 0.809 0.676
Ba 0.169 0.223 0.241
Ba 0.169 0.802 0.663
Ba 0.601 0.747 0.208
Ca 0.288 0.483 0.091
Ca 0.755 0.653 0.936
Pb 0.692 0.227 0.277
Pb 0.562 0.954 0.952
Pb 0.180 0.009 0.447
Pb 0.024 0.084 0.744
Pb 0.099 0.773 0.178
Pb 0.429 0.408 0.839
Pb 0.076 0.523 0.367
Pb 0.025 0.300 0.535
Pb 0.001 0.934 0.968
Pb 0.669 0.009 0.457
Pb 0.504 0.092 0.715
Pb 0.764 0.475 0.119
Pb 0.232 0.653 0.923
Pb 0.873 0.361 0.817
Pb 0.514 0.505 0.369
Pb 0.501 0.277 0.526
Br 0.377 0.772 0.438
Br 0.854 0.994 0.209
Br 0.835 0.183 0.982
Br 0.320 0.557 0.615
Br 0.857 0.757 0.448
Br 0.386 0.009 0.209
Br 0.359 0.252 0.002
Br 0.837 0.573 0.698
O 0.200 0.018 0.633
O 0.709 0.445 0.917
O 0.280 0.673 0.113
O 0.721 0.835 0.909
O 0.471 0.571 0.960
O 0.241 0.452 0.265
O 0.751 0.197 0.454
O 0.470 0.925 0.764
O 0.974 0.345 0.370
O 0.460 0.081 0.516
O 0.105 0.472 0.919
O 0.833 0.656 0.124
O 0.994 0.912 0.780
O 0.032 0.763 0.989
O 0.495 0.310 0.352
O 0.205 0.203 0.457
O 0.747 0.025 0.644
O 0.559 0.523 0.201
Ba has 6 or 8 Br/O at 2.53–3.68 Å; Ca has 6 Br/O at 2.26–3.07 Å; Pb has 2 to 5 Br/O at 2.11–3.32 Å.

The lowest states of the two searches for BaCa2Pb5Br2O7, in the potential:
group  atoms  Å³/atom  meV/atom
P1        17    22.79       0.0
P1        34    23.06       9.3
P1        17    23.07      14.3
P1        17    22.84      14.4
P1        17    22.24      15.2
P1        34    22.93      15.5
P1        17    22.11      27.2
P1        34    22.27      30.0
P1        17    22.12      30.3
P1        34    22.18      30.5
P1        34    22.34      32.4
P1        17    22.25      32.4

The lowest of them:
P1; a 7.481, b 7.753, c 8.177, α 70.3, β 72.7, γ 61.7
Ba 0.070 0.838 0.468
Ca 0.568 0.850 0.482
Ca 0.432 0.681 0.087
Pb 0.638 0.332 0.438
Pb 0.133 0.337 0.556
Pb 0.333 0.141 0.135
Pb 0.849 0.158 0.053
Pb 0.886 0.652 0.140
Br 0.649 0.914 0.779
Br 0.363 0.616 0.779
O 0.155 0.981 0.127
O 0.550 0.822 0.219
O 0.724 0.064 0.333
O 0.880 0.584 0.427
O 0.765 0.434 0.146
O 0.230 0.097 0.426
O 0.331 0.497 0.360
Ba has 7 Br/O at 2.63–3.35 Å; Ca has 6 Br/O at 2.28–3.08 Å; Pb has 3 O at 2.17–2.30 Å.

The lowest states of the two searches for Ba2CaPb5Br2O7, in the potential:
group  atoms  Å³/atom  meV/atom
P1        17    24.43       0.0
P1        17    24.77       0.0
P1        17    24.77       0.0
P1        34    24.85       0.2
P1        17    25.86       0.8
P1        34    24.85       5.6
P1        17    24.59       7.3
P1        17    26.34       9.9
P1        17    23.94      13.2
P1        34    24.56      13.2
P1        17    24.64      13.3
P1        17    24.47      13.7

The lowest of them:
P1; a 7.496, b 7.758, c 8.687, α 70.0, β 72.2, γ 62.8
Ba 0.025 0.048 0.709
Ba 0.377 0.877 0.317
Ca 0.878 0.862 0.304
Pb 0.594 0.548 0.703
Pb 0.107 0.570 0.630
Pb 0.810 0.383 0.336
Pb 0.328 0.378 0.230
Pb 0.565 0.051 0.628
Br 0.093 0.102 0.035
Br 0.784 0.806 0.016
O 0.294 0.717 0.639
O 0.668 0.282 0.611
O 0.117 0.231 0.400
O 0.565 0.120 0.360
O 0.722 0.647 0.441
O 0.211 0.619 0.357
O 0.894 0.884 0.559
Ba has 6 or 7 Br/O at 2.57–3.32 Å; Ca has 6 Br/O at 2.28–3.00 Å; Pb has 3 O at 2.16–2.32 Å.
